# Powder patterns and thermal motion: LiInAgAuI6, polymorph F2

DFT here is VASP in r²SCAN+rVV10.

The nominal charges in LiInAgAuI6 are Li +1, In +3, Ag +1, Au +1 and I -1.

Conventional cell of ordering F2-6 at 300 K, from DFT's static cell and the learned potential's expansion by zero-point and thermal motion together
Polymorph F2 is an ensemble of orderings. Patterns were simulated for ordering F2-6 (P1, 40 atoms) and ordering F2-1 (Cm, 20 atoms), which stand for 87% and 13% of its weight at 300 K, each for itself and for any uncalculated orderings that are assigned to it. The drawn pattern is their sum with those weights. Each is a periodic ordering, so disorder within a crystal isn't included. The tables here are for ordering F2-6 alone.
| Space group | a (Å) | b | c | α (°) | β | γ |
| --- | --- | --- | --- | --- | --- | --- |
| P1 | 11.896 | 12.046 | 12.399 | 104.0 | 105.4 | 107.6 |

Its highest X-ray peaks from 2θ = 3.1° to 70°, simulated for a wavelength of 1.5406 Å and lines 0.12° wide, each given by the reflection that adds the most at its top, and how far the learned potential's own cell would shift that
| h k l | d (Å) | 2θ (°) | Peak's height (highest = 100) | Shift in 2θ (°) |
| --- | --- | --- | --- | --- |
| 1 1 0 | 6.381 | 13.87 | 34 | 0.36 |
| −1 2 2 | 3.711 | 23.96 | 51 | 0.23 |
| 3 0 −2 | 3.638 | 24.45 | 100 | 0.18 |
| 3 −3 0 | 3.219 | 27.69 | 31 | 0.35 |
| 1 1 4 | 2.234 | 40.34 | 25 | 0.36 |
| 3 3 −4 | 2.213 | 40.75 | 25 | 0.26 |

Mean square displacements in ordering F2-6 at 300 K, in the learned potential (Å²)
| Li | Ag | In | I | Au |
| --- | --- | --- | --- | --- |
| 0.0511 | 0.0629 | 0.0343 | 0.0422 | 0.0440 |

Limits and warnings
Texture, absorption, anomalous scattering and diffuse scattering are left out.
Each ordering is periodic, so lines that come only from its order would be weaker, broader or absent in a disordered sample.
Neutrons are strongly absorbed by natural In, and that absorption is left out.
With the force constants interpolated between the supercell's own wave vectors, ordering F2-6 has imaginary modes down to 0.12i THz, which are left out of any sum that meets them. At q = (1/2, 1/2, 0) in the conventional cell's reciprocal axes, interpolation gives 0.11i THz, and a supercell that holds that wave vector gives 0.32 THz. So that mode is an artefact of the interpolation.
In ordering F2-6 65% of the rms force at 300 K isn't harmonic, so its values at that temperature and above are rough.
For Ag in ordering F2-6 53% of the rms force isn't harmonic at 100 K, so that element's motion is rough from there.
In ordering F2-1 44% of the rms force at 300 K isn't harmonic, so its values at that temperature and above are rough.
No separate long-range electric term is added to the phonons, so the splitting of longitudinal from transverse optical modes is missing at Γ and rough near it.
